# A search under pressure: Hg3Bi5Cl28

DFT here is VASP in r²SCAN+rVV10.

P1 at 20 GPa, as DFT relaxed it:
P1; a 8.231, b 9.880, c 10.112, α 62.2, β 66.4, γ 70.0
Hg 0.065 0.201 0.087
Hg 0.639 0.290 0.406
Hg 0.833 0.959 0.784
Bi 0.865 0.535 0.720
Bi 0.382 0.798 0.920
Bi 0.576 0.062 0.203
Bi 0.120 0.424 0.298
Bi 0.310 0.718 0.585
Cl 0.894 0.990 0.989
Cl 0.260 0.986 0.352
Cl 0.934 0.174 0.495
Cl 0.588 0.009 0.669
Cl 0.970 0.812 0.575
Cl 0.466 0.363 0.656
Cl 0.639 0.266 0.787
Cl 0.790 0.518 0.486
Cl 0.111 0.491 0.839
Cl 0.730 0.690 0.921
Cl 0.431 0.519 0.155
Cl 0.748 0.323 0.000
Cl 0.184 0.844 0.194
Cl 0.510 0.653 0.315
Cl 0.468 0.987 0.019
Cl 0.842 0.056 0.302
Cl 0.388 0.196 0.423
Cl 0.199 0.930 0.701
Cl 0.597 0.840 0.485
Cl 0.027 0.263 0.685
Cl 0.225 0.133 0.856
Cl 0.244 0.507 0.496
Cl 0.488 0.580 0.805
Cl 0.102 0.661 0.021
Cl 0.860 0.436 0.186
Cl 0.313 0.301 0.080
Cl 0.718 0.765 0.184
Cl 0.984 0.720 0.322
Hg has 6 or 7 Cl at 2.41–2.90 Å; Bi has 8 or 9 Cl at 2.57–3.07 Å; Cl–Cl contacts of 2.01–2.03 Å.

VASP's OSZICAR for P1 at 20 GPa, and the stress from its OUTCAR, to which the script adds a correction for the finite basis (the Pulay stress):
       N       E                     dE             d eps       ncg     rms          rms(c)
DAV:   1     0.644398875626E+04    0.64440E+04   -0.16984E+05 14576   0.241E+03
DAV:   2     0.107266105705E+04   -0.53713E+04   -0.50505E+04 12200   0.814E+02
DAV:   3    -0.408396589268E+03   -0.14811E+04   -0.13633E+04 15780   0.395E+02
DAV:   4    -0.694029754919E+03   -0.28563E+03   -0.27196E+03 20500   0.229E+02
DAV:   5    -0.717512010051E+03   -0.23482E+02   -0.22913E+02 20912   0.763E+01
DAV:   6    -0.718617713188E+03   -0.11057E+01   -0.10978E+01 21080   0.167E+01    0.567E+01
DAV:   7    -0.617169943699E+03    0.10145E+03   -0.22809E+01 18120   0.392E+01    0.437E+01
DAV:   8    -0.614716725405E+03    0.24532E+01   -0.15843E+01 20712   0.182E+01    0.215E+01
DAV:   9    -0.616220865284E+03   -0.15041E+01   -0.72860E+00 18896   0.737E+00    0.108E+01
DAV:  10    -0.615566074327E+03    0.65479E+00   -0.83875E-01 20528   0.580E+00    0.598E+00
DAV:  11    -0.615126486560E+03    0.43959E+00   -0.14653E+00 20968   0.505E+00    0.162E+00
DAV:  12    -0.615145250410E+03   -0.18764E-01   -0.31963E-01 16512   0.152E+00    0.733E-01
DAV:  13    -0.615147485565E+03   -0.22352E-02   -0.23687E-02 20384   0.572E-01    0.631E-01
DAV:  14    -0.615147940185E+03   -0.45462E-03   -0.19691E-03 19856   0.229E-01    0.526E-01
DAV:  15    -0.615148705320E+03   -0.76513E-03   -0.41801E-03 17240   0.306E-01    0.438E-01
DAV:  16    -0.615148806963E+03   -0.10164E-03   -0.12310E-03 17296   0.132E-01    0.328E-01
DAV:  17    -0.615148686031E+03    0.12093E-03   -0.31909E-04 17184   0.672E-02    0.186E-01
DAV:  18    -0.615148652001E+03    0.34029E-04   -0.14258E-04 15880   0.359E-02    0.109E-01
DAV:  19    -0.615148641876E+03    0.10125E-04   -0.48652E-05 11744   0.413E-02
   1 F= -.61514864E+03 E0= -.61514864E+03  d E =-.291886E-72  mag=     1.0000
  in kB     199.12908   198.86235   198.80889    -0.04542     0.01120     0.17675
  external pressure =      198.93 kB  Pullay stress =        0.00 kB

P2 at 20 GPa, as DFT relaxed it:
P1; a 6.785, b 10.324, c 10.428, α 92.8, β 107.8, γ 106.3
Hg 0.837 0.079 0.222
Hg 0.248 0.000 0.920
Hg 0.269 0.844 0.162
Bi 0.162 0.213 0.582
Bi 0.821 0.769 0.384
Bi 0.786 0.492 0.607
Bi 0.816 0.252 0.875
Bi 0.161 0.485 0.315
Cl 0.868 0.319 0.424
Cl 0.286 0.318 0.065
Cl 0.152 0.955 0.347
Cl 0.247 0.246 0.347
Cl 0.478 0.099 0.196
Cl 0.589 0.212 0.601
Cl 0.766 0.012 0.448
Cl 0.933 0.060 0.747
Cl 0.463 0.912 0.621
Cl 0.103 0.644 0.523
Cl 0.200 0.943 0.640
Cl 0.413 0.744 0.375
Cl 0.600 0.999 0.918
Cl 0.767 0.745 0.640
Cl 0.947 0.814 0.955
Cl 0.479 0.687 0.820
Cl 0.103 0.398 0.757
Cl 0.210 0.713 0.836
Cl 0.381 0.472 0.585
Cl 0.625 0.813 0.131
Cl 0.762 0.504 0.854
Cl 0.918 0.640 0.194
Cl 0.479 0.496 0.026
Cl 0.044 0.107 0.062
Cl 0.185 0.571 0.074
Cl 0.415 0.241 0.842
Cl 0.587 0.499 0.334
Cl 0.795 0.326 0.117
Hg has 7 Cl at 2.40–2.87 Å; Bi has 8 or 9 Cl at 2.60–3.12 Å; Cl–Cl contacts of 1.97–2.33 Å.

VASP's OSZICAR for P2 at 20 GPa, and the stress from its OUTCAR, to which the script adds a correction for the finite basis (the Pulay stress):
       N       E                     dE             d eps       ncg     rms          rms(c)
DAV:   1     0.646078673871E+04    0.64608E+04   -0.16937E+05 19700   0.240E+03
DAV:   2     0.107402550244E+04   -0.53868E+04   -0.50660E+04 16552   0.814E+02
DAV:   3    -0.409923096549E+03   -0.14839E+04   -0.13670E+04 21436   0.396E+02
DAV:   4    -0.694120673883E+03   -0.28420E+03   -0.27111E+03 27760   0.229E+02
DAV:   5    -0.717695445372E+03   -0.23575E+02   -0.23021E+02 28472   0.760E+01
DAV:   6    -0.718773739570E+03   -0.10783E+01   -0.10711E+01 28632   0.168E+01    0.586E+01
DAV:   7    -0.617540674435E+03    0.10123E+03   -0.22864E+01 24664   0.392E+01    0.451E+01
DAV:   8    -0.615361722005E+03    0.21790E+01   -0.15771E+01 28088   0.189E+01    0.218E+01
DAV:   9    -0.616911775158E+03   -0.15501E+01   -0.70562E+00 25720   0.742E+00    0.104E+01
DAV:  10    -0.616106397180E+03    0.80538E+00   -0.98834E-01 27608   0.652E+00    0.502E+00
DAV:  11    -0.615671706485E+03    0.43469E+00   -0.15761E+00 28592   0.501E+00    0.158E+00
DAV:  12    -0.615691143429E+03   -0.19437E-01   -0.27907E-01 21904   0.151E+00    0.752E-01
DAV:  13    -0.615693126559E+03   -0.19831E-02   -0.23249E-02 27480   0.574E-01    0.634E-01
DAV:  14    -0.615693302036E+03   -0.17548E-03   -0.27487E-03 25968   0.308E-01    0.478E-01
DAV:  15    -0.615694085221E+03   -0.78319E-03   -0.35243E-03 25416   0.296E-01    0.349E-01
DAV:  16    -0.615694223147E+03   -0.13793E-03   -0.71449E-04 23968   0.123E-01    0.217E-01
DAV:  17    -0.615694171354E+03    0.51794E-04   -0.18868E-04 23376   0.539E-02    0.134E-01
DAV:  18    -0.615694157763E+03    0.13590E-04   -0.40928E-05 14832   0.230E-02    0.105E-01
DAV:  19    -0.615694154649E+03    0.31148E-05   -0.77669E-05 18512   0.423E-02
   1 F= -.61569415E+03 E0= -.61569415E+03  d E =-.137676E-56  mag=     1.0000
  in kB     198.23521   198.61609   198.36506    -0.02675    -0.14878    -0.00189
  external pressure =      198.41 kB  Pullay stress =        0.00 kB

P3 at 20 GPa, as DFT relaxed it:
P1; a 8.202, b 9.951, c 10.117, α 100.6, β 113.7, γ 110.8
Hg 0.106 0.349 0.558
Hg 0.841 0.551 0.346
Hg 0.707 0.446 0.640
Bi 0.582 0.033 0.833
Bi 0.301 0.802 0.041
Bi 0.267 0.223 0.974
Bi 0.457 0.680 0.451
Bi 0.959 0.952 0.175
Cl 0.799 0.383 0.899
Cl 0.114 0.487 0.034
Cl 0.109 0.580 0.753
Cl 0.928 0.740 0.917
Cl 0.072 0.450 0.322
Cl 0.971 0.172 0.057
Cl 0.969 0.237 0.728
Cl 0.059 0.902 0.446
Cl 0.504 0.095 0.557
Cl 0.322 0.069 0.180
Cl 0.233 0.223 0.410
Cl 0.229 0.941 0.832
Cl 0.291 0.764 0.599
Cl 0.181 0.768 0.262
Cl 0.406 0.489 0.941
Cl 0.777 0.616 0.112
Cl 0.489 0.549 0.670
Cl 0.571 0.805 0.933
Cl 0.429 0.419 0.260
Cl 0.627 0.264 0.088
Cl 0.431 0.243 0.748
Cl 0.594 0.987 0.437
Cl 0.999 0.039 0.572
Cl 0.756 0.069 0.241
Cl 0.739 0.312 0.436
Cl 0.770 0.917 0.735
Cl 0.828 0.693 0.560
Cl 0.585 0.750 0.253
Hg has 5 to 7 Cl at 2.40–2.94 Å; Bi has 7 to 9 Cl at 2.54–3.09 Å; Cl–Cl contacts of 2.00–2.09 Å.

VASP's OSZICAR for P3 at 20 GPa, and the stress from its OUTCAR, to which the script adds a correction for the finite basis (the Pulay stress):
       N       E                     dE             d eps       ncg     rms          rms(c)
DAV:   1     0.647984513735E+04    0.64798E+04   -0.16942E+05 19652   0.241E+03
DAV:   2     0.107916191479E+04   -0.54007E+04   -0.50825E+04 16536   0.818E+02
DAV:   3    -0.406649043997E+03   -0.14858E+04   -0.13685E+04 21360   0.395E+02
DAV:   4    -0.693397338823E+03   -0.28675E+03   -0.27285E+03 27760   0.230E+02
DAV:   5    -0.717298516039E+03   -0.23901E+02   -0.23324E+02 28504   0.762E+01
DAV:   6    -0.718406064143E+03   -0.11075E+01   -0.10997E+01 28720   0.169E+01    0.562E+01
DAV:   7    -0.616951890787E+03    0.10145E+03   -0.22826E+01 24528   0.392E+01    0.432E+01
DAV:   8    -0.614543181345E+03    0.24087E+01   -0.15540E+01 28120   0.182E+01    0.213E+01
DAV:   9    -0.616061495631E+03   -0.15183E+01   -0.73197E+00 25592   0.740E+00    0.107E+01
DAV:  10    -0.615348529527E+03    0.71297E+00   -0.87489E-01 27616   0.594E+00    0.585E+00
DAV:  11    -0.614928962991E+03    0.41957E+00   -0.13786E+00 28504   0.485E+00    0.161E+00
DAV:  12    -0.614943734097E+03   -0.14771E-01   -0.28189E-01 22184   0.146E+00    0.736E-01
DAV:  13    -0.614945586099E+03   -0.18520E-02   -0.23664E-02 27192   0.579E-01    0.601E-01
DAV:  14    -0.614945912258E+03   -0.32616E-03   -0.25704E-03 25896   0.282E-01    0.490E-01
DAV:  15    -0.614946637876E+03   -0.72562E-03   -0.35380E-03 23752   0.286E-01    0.365E-01
DAV:  16    -0.614946764293E+03   -0.12642E-03   -0.11047E-03 24848   0.132E-01    0.270E-01
DAV:  17    -0.614946660446E+03    0.10385E-03   -0.24643E-04 23808   0.597E-02    0.145E-01
DAV:  18    -0.614946642013E+03    0.18433E-04   -0.77050E-05 18624   0.263E-02    0.107E-01
DAV:  19    -0.614946626076E+03    0.15938E-04   -0.56260E-05 16976   0.381E-02    0.439E-02
DAV:  20    -0.614946631605E+03   -0.55296E-05   -0.40830E-05 13736   0.225E-02
   1 F= -.61494663E+03 E0= -.61494663E+03  d E =-.397905E-76  mag=     1.0000
  in kB     199.11670   198.94427   199.04667     0.16236    -0.01997    -0.02459
  external pressure =      199.04 kB  Pullay stress =        0.00 kB

S370 at 20 GPa, as DFT relaxed it:
P1; a 8.332, b 9.620, c 9.690, α 68.0, β 86.2, γ 68.1
Hg 0.708 0.984 0.721
Hg 0.047 0.794 0.493
Hg 0.957 0.212 0.481
Bi 0.435 0.739 0.979
Bi 0.826 0.535 0.742
Bi 0.326 0.024 0.250
Bi 0.179 0.492 0.244
Bi 0.569 0.267 0.969
Cl 0.841 0.315 0.010
Cl 0.409 0.950 0.718
Cl 0.719 0.333 0.681
Cl 0.474 0.588 0.797
Cl 0.778 0.692 0.930
Cl 0.130 0.017 0.998
Cl 0.096 0.198 0.799
Cl 0.115 0.582 0.741
Cl 0.663 0.187 0.470
Cl 0.033 0.424 0.542
Cl 0.716 0.821 0.535
Cl 0.045 0.951 0.683
Cl 0.388 0.284 0.697
Cl 0.365 0.476 0.512
Cl 0.355 0.812 0.507
Cl 0.905 0.433 0.229
Cl 0.287 0.737 0.248
Cl 0.992 0.060 0.289
Cl 0.307 0.177 0.424
Cl 0.626 0.744 0.234
Cl 0.660 0.560 0.433
Cl 0.631 0.066 0.236
Cl 0.135 0.701 0.976
Cl 0.468 0.022 0.977
Cl 0.219 0.333 0.045
Cl 0.523 0.431 0.173
Cl 0.941 0.754 0.268
Cl 0.814 0.006 0.947
Hg has 6 Cl at 2.41–2.84 Å; Bi has 8 or 9 Cl at 2.51–3.04 Å; Cl–Cl contacts of 1.99–2.02 Å.

VASP's OSZICAR for S370 at 20 GPa, and the stress from its OUTCAR, to which the script adds a correction for the finite basis (the Pulay stress):
       N       E                     dE             d eps       ncg     rms          rms(c)
DAV:   1     0.644243688247E+04    0.64424E+04   -0.16947E+05 43412   0.239E+03
DAV:   2     0.106718841218E+04   -0.53752E+04   -0.50622E+04 36592   0.809E+02
DAV:   3    -0.411949123700E+03   -0.14791E+04   -0.13612E+04 47604   0.394E+02
DAV:   4    -0.694641637617E+03   -0.28269E+03   -0.26996E+03 61344   0.228E+02
DAV:   5    -0.717890020104E+03   -0.23248E+02   -0.22699E+02 63064   0.758E+01
DAV:   6    -0.718953417285E+03   -0.10634E+01   -0.10558E+01 63264   0.166E+01    0.580E+01
DAV:   7    -0.617258109123E+03    0.10170E+03   -0.22457E+01 53768   0.389E+01    0.448E+01
DAV:   8    -0.615068587911E+03    0.21895E+01   -0.16057E+01 63528   0.180E+01    0.220E+01
DAV:   9    -0.616531675990E+03   -0.14631E+01   -0.65263E+00 54392   0.696E+00    0.107E+01
DAV:  10    -0.615542539209E+03    0.98914E+00   -0.11245E+00 60904   0.677E+00    0.471E+00
DAV:  11    -0.615245066055E+03    0.29747E+00   -0.12894E+00 64896   0.404E+00    0.152E+00
DAV:  12    -0.615250117045E+03   -0.50510E-02   -0.19228E-01 51280   0.121E+00    0.865E-01
DAV:  13    -0.615248652007E+03    0.14650E-02   -0.17221E-02 59776   0.553E-01    0.666E-01
DAV:  14    -0.615248923098E+03   -0.27109E-03   -0.37248E-03 54928   0.281E-01    0.398E-01
DAV:  15    -0.615249988589E+03   -0.10655E-02   -0.25024E-03 55232   0.159E-01    0.176E-01
DAV:  16    -0.615249984390E+03    0.41997E-05   -0.38753E-04 55072   0.877E-02    0.145E-01
DAV:  17    -0.615250064403E+03   -0.80013E-04   -0.34390E-04 48368   0.542E-02    0.751E-02
DAV:  18    -0.615250207358E+03   -0.14295E-03   -0.24647E-04 43000   0.411E-02    0.540E-02
DAV:  19    -0.615250307691E+03   -0.10033E-03   -0.15953E-04 48248   0.322E-02    0.551E-02
DAV:  20    -0.615250159932E+03    0.14776E-03   -0.13578E-04 36496   0.336E-02    0.680E-02
DAV:  21    -0.615250377027E+03   -0.21709E-03   -0.26594E-04 35712   0.456E-02    0.499E-02
DAV:  22    -0.615250697408E+03   -0.32038E-03   -0.13767E-03 36368   0.761E-02    0.428E-02
DAV:  23    -0.615251004677E+03   -0.30727E-03   -0.97360E-04 49216   0.601E-02    0.661E-02
DAV:  24    -0.615251062458E+03   -0.57780E-04   -0.67601E-05 39744   0.291E-02    0.782E-02
DAV:  25    -0.615250959520E+03    0.10294E-03   -0.50102E-05 31000   0.219E-02    0.876E-02
DAV:  26    -0.615250953974E+03    0.55458E-05   -0.14078E-05 25920   0.157E-02
   1 F= -.61525095E+03 E0= -.61523171E+03  d E =-.384838E-01  mag=     0.3237
  in kB     199.51151   197.22591   197.14519    -0.21548     0.02226    -0.12044
  external pressure =      197.96 kB  Pullay stress =        0.00 kB

BiCl3 at 20 GPa, as DFT relaxed it:
I-4; a 10.654, b 10.654, c 5.305, α 90.0, β 90.0, γ 90.0
Bi 8g 0.273 0.538 0.779
Cl 8g 0.823 0.282 0.490
Cl 8g 0.638 0.472 0.268
Cl 8g 0.076 0.612 0.016
Bi has 9 Cl at 2.57–2.93 Å.

VASP's OSZICAR for BiCl3 at 20 GPa, and the stress from its OUTCAR, to which the script adds a correction for the finite basis (the Pulay stress):
       N       E                     dE             d eps       ncg     rms          rms(c)
DAV:   1    -0.315182563686E+03   -0.31518E+03   -0.30999E+00  5248   0.123E+01    0.244E+00
DAV:   2    -0.315155640455E+03    0.26923E-01   -0.24804E-01  6616   0.320E+00    0.182E+00
DAV:   3    -0.315153627527E+03    0.20129E-02   -0.80940E-02  6336   0.143E+00    0.588E-01
DAV:   4    -0.315152770270E+03    0.85726E-03   -0.15748E-02  6184   0.824E-01    0.351E-01
DAV:   5    -0.315152977745E+03   -0.20747E-03   -0.16810E-03  6304   0.225E-01    0.716E-02
DAV:   6    -0.315152981669E+03   -0.39243E-05   -0.86538E-05  6128   0.751E-02    0.437E-02
DAV:   7    -0.315152983957E+03   -0.22882E-05   -0.14516E-05  4000   0.221E-02
   1 F= -.31515298E+03 E0= -.31515298E+03  d E =-.290258E-85
  in kB     198.26480   198.26480   198.31769    -0.00000    -0.00000     0.00000
  external pressure =      198.28 kB  Pullay stress =        0.00 kB

HgCl2 at 20 GPa, as DFT relaxed it:
Pnma; a 5.992, b 4.770, c 7.469, α 90.0, β 90.0, γ 90.0
Hg 4c 0.214 0.750 0.899
Cl 4c 0.360 0.250 0.082
Cl 4c 0.533 0.750 0.317
Hg has 3 Cl at 2.38–2.56 Å.

VASP's OSZICAR for HgCl2 at 20 GPa, and the stress from its OUTCAR, to which the script adds a correction for the finite basis (the Pulay stress):
       N       E                     dE             d eps       ncg     rms          rms(c)
DAV:   1    -0.246592902578E+03   -0.24659E+03   -0.32587E+00  4240   0.146E+01    0.268E+00
DAV:   2    -0.246578556490E+03    0.14346E-01   -0.16216E-01  4896   0.432E+00    0.198E+00
DAV:   3    -0.246579603112E+03   -0.10466E-02   -0.30400E-02  4560   0.142E+00    0.106E+00
DAV:   4    -0.246580198356E+03   -0.59524E-03   -0.30852E-03  4560   0.705E-01    0.565E-01
DAV:   5    -0.246580415000E+03   -0.21664E-03   -0.13103E-03  4368   0.209E-01    0.165E-01
DAV:   6    -0.246580354257E+03    0.60742E-04   -0.16887E-04  4824   0.181E-01    0.624E-02
DAV:   7    -0.246580355484E+03   -0.12267E-05   -0.67456E-05  4032   0.458E-02    0.169E-02
DAV:   8    -0.246580357788E+03   -0.23041E-05   -0.25024E-06  2104   0.127E-02
   1 F= -.24658036E+03 E0= -.24658036E+03  d E =-.410513E-95
  in kB     198.46850   198.37258   198.42361     0.00000     0.00000     0.00000
  external pressure =      198.42 kB  Pullay stress =        0.00 kB

Cl at 20 GPa, as DFT relaxed it:
Cmce; a 5.208, b 3.456, c 7.436, α 90.0, β 90.0, γ 90.0
Cl 8f 0.500 0.152 0.115
Cl–Cl contacts of 2.01 Å.

VASP's OSZICAR for Cl at 20 GPa, and the stress from its OUTCAR, to which the script adds a correction for the finite basis (the Pulay stress):
       N       E                     dE             d eps       ncg     rms          rms(c)
DAV:   1    -0.223808509403E+02   -0.22381E+02   -0.80428E-01  8060   0.635E+00    0.125E+00
DAV:   2    -0.223810384247E+02   -0.18748E-03   -0.19005E-02  9672   0.867E-01    0.838E-01
DAV:   3    -0.223813317664E+02   -0.29334E-03   -0.34601E-03  8784   0.376E-01    0.101E-01
DAV:   4    -0.223813421623E+02   -0.10396E-04   -0.69426E-04  8784   0.148E-01    0.395E-02
DAV:   5    -0.223813408007E+02    0.13615E-05   -0.41612E-05 10212   0.353E-02    0.296E-02
DAV:   6    -0.223813417895E+02   -0.98874E-06   -0.60051E-06  8640   0.147E-02
   1 F= -.22381342E+02 E0= -.22381342E+02  d E =-.290171E-13
  in kB     198.06544   197.53999   198.69339     0.00000     0.00000     0.00000
  external pressure =      198.10 kB  Pullay stress =        0.00 kB
